# A search for spin spirals for S634: Li2Cr2AsBr5

Its self-consistent runs, the preliminary ones and those for corrections included. Energies and band edges depend on the cutoff and k-points, and different programs and functionals share no zero. A gap that is reported also takes in k-points off these meshes
| Program | Functional | Cutoff (eV) | Cell | Å³/atom | k-points | Energy (eV) | Band edges on its mesh (eV) | Pressure (GPa) | Largest force (eV/Å) |
| --- | --- | --- | --- | --- | --- | --- | --- | --- | --- |
| Our DFT code | r2scan+rvv10 (spin) | 500 | Li4Cr4As2Br10 | 23.410 | 43 | −52011.49734 | 4.9277 6.1211 | 0.109 | 0.3153 |
| Our DFT code | r2scan+rvv10 (spin) | 500 | Li4Cr4As2Br10 | 23.410 | 43 | −52011.55028 | 4.9119 6.1825 | 0.023 | 0.2641 |
| Our DFT code | r2scan+rvv10 (spin) | 500 | Li4Cr4As2Br10 | 23.410 | 43 | −52011.39415 | 4.9108 6.0352 | −0.008 | 0.2780 |
| Our DFT code | r2scan+rvv10 (spin) | 500 | Li4Cr4As2Br10 | 23.410 | 43 | −52011.58659 | 4.9763 6.0333 | 0.035 | 0.3512 |
| Our DFT code | r2scan+rvv10 (spin) | 500 | Li4Cr4As2Br10 | 23.410 | 43 | −52011.57824 | 4.9446 6.0039 | 0.029 | 0.3852 |
| Our DFT code | r2scan+rvv10 (spin) | 500 | Li4Cr4As2Br10 | 23.410 | 43 | −52011.59427 | 5.0099 5.9971 | 0.036 | 0.3147 |
| Our DFT code | r2scan+rvv10 (spin) | 500 | Li8Cr8As4Br20 | 23.410 | 26 | −104023.40492 | 4.8165 5.9511 | 0.039 | 0.2205 |
| Our DFT code | r2scan+rvv10 (spin) | 500 | Li8Cr8As4Br20 | 23.410 | 26 | −104022.94024 | 4.9510 6.0160 | −0.005 | 0.3062 |
| Our DFT code | r2scan+rvv10 (spin) | 500 | Li8Cr8As4Br20 | 23.410 | 26 | −104022.99132 | 4.8606 6.0244 | 0.002 | 0.3030 |
| Our DFT code | r2scan+rvv10 (spin) | 500 | Li4Cr4As2Br10 | 23.410 | 43 | −52011.59348 | 4.9234 5.9844 | 0.031 | 0.3765 |
| Our DFT code | r2scan+rvv10 (spin) | 500 | Li8Cr8As4Br20 | 23.410 | 26 | −104023.32369 | 4.8934 5.9551 | 0.055 | 0.2351 |
| Our DFT code | r2scan+rvv10 (spin) | 500 | Li8Cr8As4Br20 | 23.410 | 26 | −104023.42430 | 4.7507 6.2134 | 0.102 | 0.4283 |
| Our DFT code | r2scan+rvv10 (spin) | 500 | Li4Cr4As2Br10 | 23.410 | 43 | −52011.86777 | 4.8113 5.9109 | −0.042 | 0.0168 |
| Our DFT code | r2scan+rvv10 (spin) | 500 | Li8Cr8As4Br20 | 23.410 | 26 | −104023.73559 | 4.8126 5.9146 | −0.042 | 0.0168 |
| Our DFT code | r2scan+rvv10 (spin) | 500 | Li8Cr8As4Br20 | 23.410 | 26 | −104023.73655 | 4.7966 5.9393 | −0.042 | 0.0185 |
| Our DFT code | r2scan+rvv10 (spin) | 500 | Li4Cr4As2Br10 | 23.410 | 50 | −52011.86779 | 4.8122 5.9146 | −0.042 | 0.0168 |
| Our DFT code | r2scan+rvv10 (spin) | 500 | Li8Cr8As4Br20 | 23.410 | 21 | −104023.73410 | 4.8009 5.9412 | −0.043 | 0.0166 |
| Our DFT code | r2scan+rvv10 (spin) | 500 | Li4Cr4As2Br10 | 23.410 | 41 | −52011.86780 | 4.8124 5.9087 | −0.042 | 0.0168 |
| Our DFT code | r2scan+rvv10 (spin) | 500 | Li8Cr8As4Br20 | 23.410 | 26 | −104023.73728 | 4.7979 5.9306 | −0.042 | 0.0196 |
| Our DFT code | r2scan+rvv10 (spin) | 500 | Li8Cr8As4Br20 | 23.410 | 26 | −104023.42311 | 4.7493 6.1806 | 0.102 | 0.4288 |
| Our DFT code | r2scan+rvv10 (spin) | 500 | Li4Cr4As2Br10 | 23.410 | 50 | −52011.86779 | 4.8109 5.9136 | −0.042 | 0.0168 |
| Our DFT code | r2scan+rvv10 (spin) | 500 | Li8Cr8As4Br20 | 23.410 | 26 | −104023.42442 | 4.7599 6.1778 | 0.102 | 0.4290 |
| Our DFT code | r2scan+rvv10 (spin) | 500 | Li4Cr4As2Br10 | 23.410 | 52 | −52011.86779 | 4.8132 5.9146 | −0.042 | 0.0168 |
